# A search for the first reaction for F1-1: BaTi12Zn4

Its self-consistent runs, the preliminary ones and those for corrections included. Energies and band edges depend on the cutoff and k-points, and different programs and functionals share no zero
| Program | Functional | Cutoff (eV) | Cell | Å³/atom | k-points | Energy (eV) | Pressure (GPa) | Largest force (eV/Å) |
| --- | --- | --- | --- | --- | --- | --- | --- | --- |
| VASP | r2scan+rvv10 (spin) | 500 | Ti2Zn1 | 16.122 | 18 | −38.84928 |  | 0.0972 |
| VASP | r2scan+rvv10 | 600 | Ti2Zn1 | 15.917 | 20 | −38.84591 | 0.149 | 0.0094 |
| VASP | r2scan+rvv10 (spin) | 500 | Ti2Zn1 | 15.917 | 60 | −38.82190 |  | 0.0033 |
| VASP | r2scan+rvv10 | 500 | Ti2Zn1 | 15.917 | 60 | −38.82190 |  | 0.0013 |
| VASP | r2scan+rvv10 | 600 | Ti2Zn1 | 15.917 | 212 | −38.84881 | 0.264 | 0.0120 |
| VASP | r2scan+rvv10 (spin) | 500 | In2P6 | 20.422 | 8 | −98.84855 |  | 0.1551 |
| VASP | r2scan+rvv10 | 600 | In2P6 | 20.115 | 12 | −98.85451 | 0.004 | 0.0146 |
| VASP | r2scan+rvv10 | 600 | In2P6 | 20.115 | 43 | −98.89200 | −0.147 | 0.0303 |
| VASP | r2scan+rvv10 (spin) | 500 | In1P1 | 25.702 | 10 | −31.77505 |  | 0.0000 |
| VASP | r2scan+rvv10 | 600 | In1P1 | 25.498 | 10 | −31.77584 | −0.017 | 0.0000 |
| VASP | r2scan+rvv10 | 600 | In1P1 | 25.498 | 20 | −31.80353 | −0.022 | 0.0000 |
| VASP | r2scan+rvv10 (spin) | 500 | In2P2 | 25.713 | 10 | −63.55590 |  | 0.0215 |
| VASP | r2scan+rvv10 | 600 | In2P2 | 25.526 | 8 | −63.48543 | −0.017 | 0.0019 |
| VASP | r2scan+rvv10 | 600 | In2P2 | 25.526 | 24 | −63.59063 | −0.102 | 0.0182 |
| VASP | r2scan+rvv10 (spin) | 500 | In1P1 | 20.687 | 10 | −31.31084 |  | 0.0000 |
| VASP | r2scan+rvv10 | 600 | In1P1 | 20.554 | 22 | −31.34427 | −0.024 | 0.0000 |
| VASP | r2scan+rvv10 | 600 | In1P1 | 20.554 | 104 | −31.33433 | −0.075 | 0.0000 |
| VASP | r2scan+rvv10 (spin) | 500 | Ba12In8 | 41.315 | 3 | −516.00516 |  | 0.1633 |
| VASP | r2scan+rvv10 (spin) | 600 | Ba12In8 | 41.248 | 6 | −516.04199 | 0.027 | 0.0081 |
| VASP | r2scan+rvv10 | 500 | Ba12In8 | 41.248 | 9 | −515.97191 |  | 0.0220 |
| VASP | r2scan+rvv10 (spin) | 500 | Ba12In8 | 41.248 | 9 | −515.99709 |  | 0.0124 |
| VASP | r2scan+rvv10 (spin) | 600 | Ba12In8 | 41.248 | 16 | −516.02064 | −0.001 | 0.0132 |
| VASP | r2scan+rvv10 (spin) | 500 | Ba4In4 | 36.334 | 8 | −203.00865 |  | 0.0782 |
| VASP | r2scan+rvv10 | 600 | Ba4In4 | 35.526 | 12 | −203.14782 | 0.007 | 0.0092 |
| VASP | r2scan+rvv10 | 600 | Ba4In4 | 35.526 | 42 | −203.08636 | 0.003 | 0.0283 |
| VASP | r2scan+rvv10 (spin) | 500 | Ti24P8 | 15.362 | 6 | −458.25316 |  | 0.1383 |
| VASP | r2scan+rvv10 | 600 | Ti24P8 | 15.226 | 8 | −458.68941 | 0.060 | 0.0245 |
| VASP | r2scan+rvv10 (spin) | 500 | Ti24P8 | 15.226 | 15 | −458.33375 |  | 0.0320 |
| VASP | r2scan+rvv10 | 500 | Ti24P8 | 15.226 | 15 | −458.33375 |  | 0.0319 |
| VASP | r2scan+rvv10 | 600 | Ti24P8 | 15.226 | 18 | −458.69888 | 0.099 | 0.0263 |
| VASP | r2scan+rvv10 (spin) | 500 | Ti6Zn2 | 15.956 | 8 | −107.31849 |  | 0.0000 |
| VASP | r2scan+rvv10 (spin) | 600 | Ti6Zn2 | 15.783 | 8 | −107.41341 | 0.116 | 0.0000 |
| VASP | r2scan+rvv10 (spin) | 500 | Ti6Zn2 | 15.783 | 19 | −107.32897 |  | 0.0000 |
| VASP | r2scan+rvv10 | 500 | Ti6Zn2 | 15.783 | 19 | −107.31691 |  | 0.0000 |
| VASP | r2scan+rvv10 (spin) | 600 | Ti6Zn2 | 15.783 | 28 | −107.41185 | 0.395 | 0.0000 |
| VASP | r2scan+rvv10 (spin) | 500 | Ti3Zn2 | 15.755 | 15 | −62.71487 |  | 0.1836 |
| VASP | r2scan+rvv10 (spin) | 600 | Ti3Zn2 | 15.616 | 21 | −62.78329 | −0.012 | 0.0046 |
| VASP | r2scan+rvv10 | 500 | Ti3Zn2 | 15.616 | 40 | −62.64140 |  | 0.1014 |
| VASP | r2scan+rvv10 (spin) | 500 | Ti3Zn2 | 15.616 | 40 | −62.72401 |  | 0.0659 |
| VASP | r2scan+rvv10 (spin) | 500 | Ti6Zn4 | 15.616 | 51 | −125.27125 |  | 0.0868 |
| VASP | r2scan+rvv10 (spin) | 500 | Ti3Zn2 | 15.616 | 51 | −62.71750 |  | 0.0725 |
| VASP | r2scan+rvv10 (spin) | 500 | Ti6Zn4 | 15.616 | 28 | −125.44042 |  | 0.0472 |
| VASP | r2scan+rvv10 (spin) | 500 | Ti6Zn4 | 15.616 | 57 | −125.37012 |  | 0.0371 |
| VASP | r2scan+rvv10 (spin) | 500 | Ti3Zn2 | 15.616 | 52 | −62.71087 |  | 0.0216 |
| VASP | r2scan+rvv10 (spin) | 600 | Ti3Zn2 | 15.616 | 72 | −62.76637 | 0.011 | 0.0322 |
| VASP | r2scan+rvv10 (spin) | 500 | Ti5Zn3 | 15.926 | 10 | −101.57860 |  | 0.2264 |
| VASP | r2scan+rvv10 (spin) | 600 | Ti5Zn3 | 15.750 | 15 | −101.58483 | 0.192 | 0.0230 |
| VASP | r2scan+rvv10 | 500 | Ti5Zn3 | 15.750 | 40 | −101.49248 |  | 0.1242 |
| VASP | r2scan+rvv10 (spin) | 500 | Ti5Zn3 | 15.750 | 40 | −101.53055 |  | 0.0129 |
| VASP | r2scan+rvv10 (spin) | 500 | Ti10Zn6 | 15.750 | 24 | −202.98297 |  | 0.1208 |
| VASP | r2scan+rvv10 (spin) | 500 | Ti10Zn6 | 15.750 | 25 | −203.05549 |  | 0.0211 |
| VASP | r2scan+rvv10 (spin) | 500 | Ti10Zn6 | 15.750 | 33 | −203.02578 |  | 0.0699 |
| VASP | r2scan+rvv10 (spin) | 600 | Ti5Zn3 | 15.750 | 56 | −101.59831 | 0.238 | 0.0193 |
